# A search under pressure: Na9CaCu9Hg6Pd2Br36

DFT here is VASP in r²SCAN+rVV10.

CuBr at 2.5 GPa, as DFT relaxed it:
F-43m; a 5.537, b 5.537, c 5.537, α 90.0, β 90.0, γ 90.0
Cu 4a 0.000 0.000 0.000
Br 4d 0.250 0.250 0.750
Cu has 4 Br at 2.40 Å.

VASP's OSZICAR for CuBr at 2.5 GPa, and the stress from its OUTCAR, to which the script adds a correction for the finite basis (the Pulay stress):
       N       E                     dE             d eps       ncg     rms          rms(c)
DAV:   1    -0.242966267646E+02   -0.24297E+02   -0.10206E+00  1392   0.735E+00    0.330E+00
DAV:   2    -0.242395577303E+02    0.57069E-01   -0.12325E+00  1712   0.111E+01    0.183E+00
DAV:   3    -0.242096364831E+02    0.29921E-01   -0.21713E-01  1696   0.405E+00    0.192E-01
DAV:   4    -0.242096890967E+02   -0.52614E-04   -0.37057E-03  1632   0.424E-01    0.128E-01
DAV:   5    -0.242097970681E+02   -0.10797E-03   -0.13674E-04  1760   0.805E-02    0.440E-02
DAV:   6    -0.242098130985E+02   -0.16030E-04   -0.74885E-05  1584   0.700E-02    0.412E-03
DAV:   7    -0.242098134834E+02   -0.38490E-06   -0.14300E-06  1648   0.616E-03
   1 F= -.24209813E+02 E0= -.24209813E+02  d E =-.140015E-34
  in kB      20.54071    20.54071    20.54071     0.00000    -0.00000     0.00000
  external pressure =       20.54 kB  Pullay stress =        0.00 kB

HgBr2 at 2.5 GPa, as DFT relaxed it:
C2/c; a 14.196, b 3.976, c 13.380, α 90.0, β 118.0, γ 90.0
Hg 8f 0.631 0.259 0.114
Br 8f 0.112 0.348 0.963
Br 8f 0.868 0.158 0.239
Hg has 3 Br at 2.51–3.00 Å.

VASP's OSZICAR for HgBr2 at 2.5 GPa, and the stress from its OUTCAR, to which the script adds a correction for the finite basis (the Pulay stress):
       N       E                     dE             d eps       ncg     rms          rms(c)
DAV:   1    -0.305507735458E+03   -0.30551E+03   -0.25133E+00  5424   0.124E+01    0.194E+00
DAV:   2    -0.305492746327E+03    0.14989E-01   -0.15108E-01  6580   0.322E+00    0.133E+00
DAV:   3    -0.305492491622E+03    0.25470E-03   -0.16208E-02  6159   0.821E-01    0.628E-01
DAV:   4    -0.305492987367E+03   -0.49575E-03   -0.98392E-04  6404   0.257E-01    0.302E-01
DAV:   5    -0.305493098397E+03   -0.11103E-03   -0.81965E-04  5658   0.161E-01    0.698E-02
DAV:   6    -0.305493096397E+03    0.20003E-05   -0.38003E-05  5868   0.603E-02    0.375E-02
DAV:   7    -0.305493090559E+03    0.58383E-05   -0.19270E-05  4474   0.276E-02    0.166E-02
DAV:   8    -0.305493092501E+03   -0.19426E-05   -0.26780E-06  2684   0.169E-02
   1 F= -.30549309E+03 E0= -.30549309E+03  d E =-.559545-107
  in kB      24.58347    24.43502    24.64925    -0.00000    -0.00000    -0.03808
  external pressure =       24.56 kB  Pullay stress =        0.00 kB

PdBr2 at 2.5 GPa, as DFT relaxed it:
P21/c; a 5.718, b 3.768, c 6.801, α 90.0, β 107.5, γ 90.0
Pd 2a 0.000 0.500 0.500
Br 4e 0.730 0.252 0.682
Pd has 4 Br at 2.44 Å.

VASP's OSZICAR for PdBr2 at 2.5 GPa, and the stress from its OUTCAR, to which the script adds a correction for the finite basis (the Pulay stress):
       N       E                     dE             d eps       ncg     rms          rms(c)
DAV:   1    -0.966794310325E+02   -0.96679E+02   -0.10535E+00  4590   0.116E+01    0.133E+00
DAV:   2    -0.966666209951E+02    0.12810E-01   -0.11036E-01  6328   0.598E+00    0.715E-01
DAV:   3    -0.966658870502E+02    0.73394E-03   -0.14367E-02  5780   0.169E+00    0.503E-01
DAV:   4    -0.966665684779E+02   -0.68143E-03   -0.62789E-03  5440   0.597E-01    0.142E-01
DAV:   5    -0.966663921499E+02    0.17633E-03   -0.16892E-03  5620   0.661E-01    0.100E-01
DAV:   6    -0.966663723622E+02    0.19788E-04   -0.15836E-04  5560   0.180E-01    0.277E-02
DAV:   7    -0.966663643821E+02    0.79801E-05   -0.57182E-05  6238   0.958E-02    0.909E-03
DAV:   8    -0.966663653056E+02   -0.92348E-06   -0.36555E-06  3152   0.156E-02
   1 F= -.96666365E+02 E0= -.96666365E+02  d E =-.103576E-17
  in kB      22.11691    21.98420    22.03075     0.00000     0.00000    -0.13240
  external pressure =       22.04 kB  Pullay stress =        0.00 kB

CaBr2 at 2.5 GPa, as DFT relaxed it:
Pbca; a 6.883, b 13.108, c 7.210, α 90.0, β 90.0, γ 90.0
Ca 8c 0.780 0.391 0.447
Br 8c 0.508 0.538 0.271
Br 8c 0.674 0.200 0.603
Ca has 7 Br at 2.84–2.99 Å.

VASP's OSZICAR for CaBr2 at 2.5 GPa, and the stress from its OUTCAR, to which the script adds a correction for the finite basis (the Pulay stress):
       N       E                     dE             d eps       ncg     rms          rms(c)
DAV:   1    -0.357521338342E+03   -0.35752E+03   -0.96925E+00  4592   0.135E+01    0.527E+00
DAV:   2    -0.357261195684E+03    0.26014E+00   -0.74717E-01  4848   0.496E+00    0.132E+00
DAV:   3    -0.357200166983E+03    0.61029E-01   -0.22706E-01  4992   0.148E+00    0.135E+00
DAV:   4    -0.357198795395E+03    0.13716E-02   -0.19076E-02  5400   0.593E-01    0.290E-01
DAV:   5    -0.357196758992E+03    0.20364E-02   -0.14223E-02  5112   0.378E-01    0.117E-01
DAV:   6    -0.357196870481E+03   -0.11149E-03   -0.87683E-04  5008   0.156E-01    0.846E-02
DAV:   7    -0.357196877158E+03   -0.66768E-05   -0.95845E-05  4624   0.479E-02    0.412E-02
DAV:   8    -0.357196841651E+03    0.35506E-04   -0.79886E-05  3800   0.250E-02    0.190E-02
DAV:   9    -0.357196841531E+03    0.11994E-06   -0.91095E-06  2688   0.156E-02
   1 F= -.35719684E+03 E0= -.35719684E+03  d E =-.894088E-19
  in kB      23.20742    24.18807    24.51869     0.00000     0.00000     0.00000
  external pressure =       23.97 kB  Pullay stress =        0.00 kB

NaBr at 2.5 GPa, as DFT relaxed it:
Fm-3m; a 5.723, b 5.723, c 5.723, α 90.0, β 90.0, γ 90.0
Na 4a 0.000 0.000 0.000
Br 4b 0.500 0.000 0.000
Na has 6 Br at 2.86 Å.

VASP's OSZICAR for NaBr at 2.5 GPa, and the stress from its OUTCAR, to which the script adds a correction for the finite basis (the Pulay stress):
       N       E                     dE             d eps       ncg     rms          rms(c)
DAV:   1    -0.199536422980E+02   -0.19954E+02   -0.39662E-01   840   0.440E+00    0.507E-01
DAV:   2    -0.199453717819E+02    0.82705E-02   -0.27127E-02   968   0.173E+00    0.233E-01
DAV:   3    -0.199439938861E+02    0.13779E-02   -0.52941E-03  1048   0.702E-01    0.337E-02
DAV:   4    -0.199438830179E+02    0.11087E-03   -0.25871E-04   920   0.118E-01    0.182E-02
DAV:   5    -0.199437028949E+02    0.18012E-03   -0.30776E-05   936   0.470E-02    0.258E-03
DAV:   6    -0.199436888914E+02    0.14004E-04   -0.70715E-07   944   0.721E-03    0.998E-04
DAV:   7    -0.199436872690E+02    0.16224E-05   -0.26786E-08   532   0.130E-03    0.110E-04
DAV:   8    -0.199436877273E+02   -0.45828E-06   -0.19413E-09   508   0.432E-04
   1 F= -.19943688E+02 E0= -.19943688E+02  d E =-.286119E-27
  in kB      24.99641    24.99641    24.99641    -0.00000    -0.00000    -0.00000
  external pressure =       25.00 kB  Pullay stress =        0.00 kB
